# A search under pressure: CoRe6Au

DFT here is VASP in r²SCAN+rVV10.

S1 at 5 GPa, as DFT relaxed it:
Pmmn (origin choice 1); a 4.354, b 5.434, c 9.454, α 90.0, β 90.0, γ 90.0
Co 2b 0.500 0.000 0.583
Re 2b 0.500 0.000 0.095
Re 4e 0.000 0.755 0.178
Re 2a 0.500 0.500 0.582
Re 4e 0.000 0.255 0.660
Au 2a 0.500 0.500 0.081
Co has 12 neighbours at 2.65–2.72 Å; Re has 12 neighbours at 2.63–2.93 Å; Au has 12 neighbours at 2.72–2.81 Å.

VASP's OSZICAR for S1 at 5 GPa, and the stress from its OUTCAR, to which the script adds a correction for the finite basis (the Pulay stress):
       N       E                     dE             d eps       ncg     rms          rms(c)
DAV:   1    -0.785740229559E+03   -0.78574E+03   -0.56382E+01 31875   0.146E+02    0.713E+01
DAV:   2    -0.894945730441E+03   -0.10921E+03   -0.38468E+02 31455   0.710E+02    0.105E+02
DAV:   3    -0.771684291747E+03    0.12326E+03   -0.13000E+02 32115   0.952E+01    0.558E+01
DAV:   4    -0.773251157486E+03   -0.15669E+01   -0.15464E+01 32475   0.199E+01    0.513E+01
DAV:   5    -0.776015190170E+03   -0.27640E+01   -0.14697E+01 33975   0.991E+01    0.354E+01
DAV:   6    -0.778538647144E+03   -0.25235E+01   -0.78987E+01 30405   0.109E+02    0.317E+01
DAV:   7    -0.772775378702E+03    0.57633E+01   -0.11295E+01 30135   0.724E+01    0.153E+01
DAV:   8    -0.771968725360E+03    0.80665E+00   -0.33130E+00 32190   0.372E+01    0.101E+01
DAV:   9    -0.771993929557E+03   -0.25204E-01   -0.41109E-01 33705   0.884E+00    0.800E+00
DAV:  10    -0.771990012101E+03    0.39175E-02   -0.44477E-02 33060   0.321E+00    0.718E+00
DAV:  11    -0.771965203003E+03    0.24809E-01   -0.62694E-02 29100   0.174E+00    0.369E+00
DAV:  12    -0.771968427831E+03   -0.32248E-02   -0.38047E-02 32175   0.324E+00    0.286E+00
DAV:  13    -0.771969814300E+03   -0.13865E-02   -0.10496E-02 32160   0.842E-01    0.202E+00
DAV:  14    -0.771966242781E+03    0.35715E-02   -0.41675E-03 32055   0.798E-01    0.121E+00
DAV:  15    -0.771964088260E+03    0.21545E-02   -0.21599E-03 30120   0.790E-01    0.792E-01
DAV:  16    -0.771963601227E+03    0.48703E-03   -0.87222E-04 30000   0.393E-01    0.751E-01
DAV:  17    -0.771962830469E+03    0.77076E-03   -0.10009E-03 33765   0.585E-01    0.420E-01
DAV:  18    -0.771962688739E+03    0.14173E-03   -0.26694E-04 29625   0.254E-01    0.214E-01
DAV:  19    -0.771962626757E+03    0.61982E-04   -0.19048E-04 25185   0.280E-01    0.678E-02
DAV:  20    -0.771962622624E+03    0.41332E-05   -0.92155E-05 25545   0.699E-02    0.913E-02
DAV:  21    -0.771962616812E+03    0.58121E-05   -0.74128E-06 13800   0.477E-02    0.320E-02
DAV:  22    -0.771962616295E+03    0.51603E-06   -0.30556E-06 12375   0.249E-02
   1 F= -.77196262E+03 E0= -.77194906E+03  d E =-.271040E-01
  in kB      40.63967    41.04400    40.79713     0.00000     0.00000     0.00000
  external pressure =       40.83 kB  Pullay stress =        0.00 kB

CoRe3 at 5 GPa, as DFT relaxed it:
P63/mmc; a 5.337, b 5.337, c 4.294, α 90.0, β 90.0, γ 120.0
Co 2d 0.333 0.667 0.750
Re 6h 0.167 0.334 0.250
Co has 12 neighbours at 2.64–2.67 Å; Re has 12 neighbours at 2.64–2.68 Å.

VASP's OSZICAR for CoRe3 at 5 GPa, and the stress from its OUTCAR, to which the script adds a correction for the finite basis (the Pulay stress):
       N       E                     dE             d eps       ncg     rms          rms(c)
DAV:   1    -0.508909525930E+03   -0.50891E+03   -0.44915E+02 10732   0.737E+02    0.927E+01
DAV:   2    -0.615038578439E+03   -0.10613E+03   -0.15387E+03 10228   0.927E+02    0.103E+02
DAV:   3    -0.363687971338E+03    0.25135E+03   -0.74921E+02 11192   0.524E+02    0.573E+01
DAV:   4    -0.340084883374E+03    0.23603E+02   -0.31926E+02 11792   0.359E+02    0.110E+01
DAV:   5    -0.356403398672E+03   -0.16319E+02   -0.94202E+01 11240   0.197E+02    0.614E+01
DAV:   6    -0.353457571179E+03    0.29458E+01   -0.17220E+01 11440   0.772E+01    0.561E+01
DAV:   7    -0.351318445506E+03    0.21391E+01   -0.13986E+01 10904   0.126E+02    0.485E+01
DAV:   8    -0.351435289084E+03   -0.11684E+00   -0.21131E+00 11128   0.128E+01    0.553E+01
DAV:   9    -0.351264617673E+03    0.17067E+00   -0.42515E-01 10548   0.989E+00    0.471E+01
DAV:  10    -0.351229803080E+03    0.34815E-01   -0.10860E-01 10608   0.207E+00    0.399E+01
DAV:  11    -0.351266509031E+03   -0.36706E-01   -0.56863E-02 10480   0.318E+00    0.301E+01
DAV:  12    -0.351172425172E+03    0.94084E-01   -0.10473E+00 10992   0.291E+01    0.182E+01
DAV:  13    -0.351099464376E+03    0.72961E-01   -0.82696E-02 10632   0.491E+00    0.126E+01
DAV:  14    -0.351091581694E+03    0.78827E-02   -0.10404E-01 10688   0.812E+00    0.735E+00
DAV:  15    -0.351086002756E+03    0.55789E-02   -0.30412E-02 10076   0.398E+00    0.329E+00
DAV:  16    -0.351089787407E+03   -0.37847E-02   -0.12413E-02 10960   0.100E+00    0.113E+00
DAV:  17    -0.351085221188E+03    0.45662E-02   -0.45182E-03 11196   0.161E+00    0.511E-01
DAV:  18    -0.351085107490E+03    0.11370E-03   -0.64852E-04 10792   0.433E-01    0.244E-01
DAV:  19    -0.351084870310E+03    0.23718E-03   -0.81960E-04 11008   0.678E-01    0.111E-01
DAV:  20    -0.351084897994E+03   -0.27684E-04   -0.61894E-05  6856   0.375E-02    0.291E-02
DAV:  21    -0.351084896094E+03    0.19005E-05   -0.26565E-06  4584   0.640E-02
   1 F= -.35108490E+03 E0= -.35106563E+03  d E =-.385282E-01
  in kB      32.72789    32.72789    32.79418     0.00000    -0.00000     0.00000
  external pressure =       32.75 kB  Pullay stress =        0.00 kB

Au at 5 GPa, as DFT relaxed it:
Fm-3m; a 4.064, b 4.064, c 4.064, α 90.0, β 90.0, γ 90.0
Au 4a 0.000 0.000 0.000
Au has 12 neighbours at 2.87 Å.

VASP's OSZICAR for Au at 5 GPa, and the stress from its OUTCAR, to which the script adds a correction for the finite basis (the Pulay stress):
       N       E                     dE             d eps       ncg     rms          rms(c)
DAV:   1    -0.494331317229E+02   -0.49433E+02   -0.59745E-01  8000   0.126E+01    0.529E+00
DAV:   2    -0.494203693502E+02    0.12762E-01   -0.84500E-03  7880   0.175E+00    0.350E+00
DAV:   3    -0.494197226645E+02    0.64669E-03   -0.33670E-03  7928   0.841E-01    0.622E-01
DAV:   4    -0.494196015285E+02    0.12114E-03   -0.27904E-04  7480   0.449E-01    0.304E-02
DAV:   5    -0.494196111503E+02   -0.96219E-05   -0.14179E-05  6624   0.372E-02    0.183E-02
DAV:   6    -0.494196133059E+02   -0.21556E-05   -0.34318E-07  6344   0.140E-02    0.120E-03
DAV:   7    -0.494196133793E+02   -0.73372E-07   -0.80523E-08  3712   0.278E-03
   1 F= -.49419613E+02 E0= -.49419135E+02  d E =-.956798E-03
  in kB      50.73146    50.73146    50.73146    -0.00000     0.00000    -0.00000
  external pressure =       50.73 kB  Pullay stress =        0.00 kB

Re at 5 GPa, as DFT relaxed it:
P63/mmc; a 2.745, b 2.745, c 4.425, α 90.0, β 90.0, γ 120.0
Re 2d 0.333 0.667 0.750
Re has 12 neighbours at 2.72–2.74 Å.

VASP's OSZICAR for Re at 5 GPa, and the stress from its OUTCAR, to which the script adds a correction for the finite basis (the Pulay stress):
       N       E                     dE             d eps       ncg     rms          rms(c)
DAV:   1    -0.107748070406E+03   -0.10775E+03   -0.10622E+00  6780   0.100E+01    0.295E+01
DAV:   2    -0.107732831504E+03    0.15239E-01   -0.21573E-02  7556   0.116E+00    0.284E+01
DAV:   3    -0.107732444176E+03    0.38733E-03   -0.42240E-02  7020   0.152E+00    0.700E+00
DAV:   4    -0.107729433680E+03    0.30105E-02   -0.69106E-03  7040   0.764E-01    0.538E+00
DAV:   5    -0.107729613042E+03   -0.17936E-03   -0.36162E-04  7176   0.192E-01    0.207E+00
DAV:   6    -0.107729589988E+03    0.23054E-04   -0.27581E-05  7352   0.548E-02    0.952E-01
DAV:   7    -0.107729568124E+03    0.21864E-04   -0.97636E-06  6952   0.329E-02    0.510E-02
DAV:   8    -0.107729566467E+03    0.16572E-05   -0.25329E-08  3728   0.171E-03    0.145E-02
DAV:   9    -0.107729566152E+03    0.31456E-06   -0.67294E-09  3588   0.635E-04
   1 F= -.10772957E+03 E0= -.10772621E+03  d E =-.670707E-02
  in kB      31.55794    31.55794    59.44227    -0.00000     0.00000     0.00000
  external pressure =       40.85 kB  Pullay stress =        0.00 kB
